# Phonons of CsPbBr3 in DFT: Cs8Sr2Mn2HgPb3Br24

Calculated with VASP (r²SCAN+rVV10) and phonopy.

## The displacements

| Run | Atom | Displacement (Å) | Energy above the undisplaced cell (meV) | Restoring force over displacement (eV/Å²) | Electronic steps |
| --- | --- | --- | --- | --- | --- |
| 1 | Br 1 | 0.0181 0.0085 0.0000 | 0.38 | 2.305 | 9 |
| 2 | Br 1 | −0.0145 0.0137 0.0000 | 0.22 | 2.253 | 9 |
| 3 | Br 1 | 0.0000 0.0000 0.0200 | 0.88 | 2.286 | 9 |
| 4 | Br 4 | 0.0181 0.0085 0.0000 | 0.41 | 2.028 | 9 |
| 5 | Br 4 | −0.0145 0.0137 0.0000 | 0.36 | 1.791 | 9 |
| 6 | Br 4 | 0.0000 0.0000 0.0200 | 0.53 | 3.629 | 9 |
| 7 | Br 7 | 0.0181 0.0085 0.0000 | 0.71 | 2.449 | 9 |
| 8 | Br 7 | −0.0145 0.0137 0.0000 | 0.12 | 2.361 | 9 |
| 9 | Br 7 | 0.0000 0.0000 0.0200 | −0.01 | 1.660 | 9 |
| 10 | Cs 37 | 0.0181 0.0085 0.0000 | 0.52 | 1.638 | 9 |
| 11 | Cs 37 | −0.0145 0.0137 0.0000 | 0.45 | 1.647 | 9 |
| 12 | Cs 37 | 0.0000 0.0000 0.0200 | 0.30 | 1.646 | 9 |
| 13 | Pb 49 | 0.0181 0.0085 0.0000 | 0.25 | 3.571 | 9 |
| 14 | Pb 49 | −0.0145 0.0137 0.0000 | 1.09 | 3.699 | 9 |
| 15 | Pb 49 | 0.0000 0.0000 0.0200 | 0.71 | 4.480 | 10 |
| 16 | Br 1 | −0.0181 −0.0085 0.0000 | 0.55 | 2.354 | 9 |
| 17 | Br 1 | 0.0145 −0.0137 0.0000 | 0.67 | 2.157 | 9 |
| 18 | Br 1 | 0.0000 0.0000 −0.0200 | 0.03 | 2.278 | 9 |
| 19 | Br 4 | −0.0181 −0.0085 0.0000 | 0.41 | 2.044 | 9 |
| 20 | Br 4 | 0.0145 −0.0137 0.0000 | 0.35 | 1.797 | 9 |
| 21 | Br 4 | 0.0000 0.0000 −0.0200 | 0.96 | 3.774 | 9 |
| 22 | Br 7 | −0.0181 −0.0085 0.0000 | 0.26 | 2.405 | 9 |
| 23 | Br 7 | 0.0145 −0.0137 0.0000 | 0.83 | 2.418 | 9 |
| 24 | Br 7 | 0.0000 0.0000 −0.0200 | 0.70 | 1.744 | 9 |
| 25 | Cs 37 | −0.0181 −0.0085 0.0000 | 0.13 | 1.628 | 9 |
| 26 | Cs 37 | 0.0145 −0.0137 0.0000 | 0.21 | 1.651 | 9 |
| 27 | Cs 37 | 0.0000 0.0000 −0.0200 | 0.36 | 1.661 | 9 |
| 28 | Pb 49 | −0.0181 −0.0085 0.0000 | 1.17 | 3.603 | 9 |
| 29 | Pb 49 | 0.0145 −0.0137 0.0000 | 0.37 | 3.647 | 9 |
| 30 | Pb 49 | 0.0000 0.0000 −0.0200 | 1.12 | 4.676 | 10 |

## The run that the report quotes

```
DAV:   4    -0.154191007216E+04    0.92414E-02   -0.82984E-02   928   0.691E-01    0.463E-01
DAV:   5    -0.154191113664E+04   -0.10645E-02   -0.10266E-02  1024   0.378E-01    0.892E-02
DAV:   6    -0.154191118323E+04   -0.46592E-04   -0.67146E-04  1112   0.972E-02    0.390E-02
DAV:   7    -0.154191121786E+04   -0.34632E-04   -0.14261E-04   960   0.440E-02    0.147E-02
DAV:   8    -0.154191122310E+04   -0.52429E-05   -0.16499E-05   760   0.215E-02    0.670E-03
DAV:   9    -0.154191122495E+04   -0.18479E-05   -0.29449E-06   448   0.994E-03    0.206E-03
DAV:  10    -0.154191122507E+04   -0.11654E-06   -0.17275E-06   392   0.683E-03
   1 F= -.15419112E+04 E0= -.15419112E+04  d E =-.307325E-20
```

```
  FREE ENERGIE OF THE ION-ELECTRON SYSTEM (eV)
  ---------------------------------------------------
  free  energy   TOTEN  =     -1541.91122507 eV

  energy  without entropy=    -1541.91122507  energy(sigma->0) =    -1541.91122507
 POSITION                                       TOTAL-FORCE (eV/Angst)
 -----------------------------------------------------------------------------------
     -4.54096     10.28216      1.92109        -0.001636      0.015301     -0.018956
     -4.54096      5.71231      1.92109        -0.002898      0.014523     -0.021059
      5.14433      5.71231      1.92109        -0.002059      0.013046     -0.019065
      1.90805      3.42739      3.55386         0.000271     -0.000501      0.010381
     -7.77723      7.99724      3.55386        -0.001499      0.000255      0.011424
      1.90805      7.99724      3.55386        -0.000124      0.000028      0.009990
     -3.26876     10.28216      8.36981        -0.009497      0.010008      0.008447
     -3.26876      5.71231      8.36981        -0.014612      0.008413      0.015887
      6.41652      5.71231      8.36981        -0.009294      0.006681      0.008231
      1.57388      1.14246     16.67961        -0.015441      0.008653     -0.016016
      1.57388     10.28216     16.67961        -0.015358      0.008572     -0.015853
      1.57388      5.71231     16.67961        -0.015403      0.007989     -0.016389
     -1.57388     12.56709      0.02001         0.016306     -0.008512      0.019327
     -1.57388      7.99724      0.02001         0.016316     -0.007994      0.018237
     -1.57388      3.42739      0.02001         0.016295     -0.008678      0.018263
     -0.30169     12.56709     10.27090         0.006964     -0.013990     -0.033408
     -0.30169      7.99724     10.27090         0.001969     -0.015450     -0.022409
     -0.30169      3.42739     10.27090         0.002572     -0.013220     -0.022374
     -6.75069     10.28216     11.90367        -0.000304      0.000521      0.009820
      2.93459     10.28216     11.90367        -0.000012     -0.000631      0.009899
      2.93459      5.71231     11.90367        -0.000699      0.000239      0.009941
      6.75069      3.42739      4.79595        -0.024378     -0.000187     -0.061986
     -2.93459      7.99724      4.79595        -0.000578      0.001299     -0.011819
     -2.93459      3.42739      4.79595        -0.000112     -0.001337     -0.011959
      0.30169      1.14246      6.42872         0.001586      0.017562      0.011382
      0.30169     10.28216      6.42872         0.001033      0.010806      0.011115
      0.30169      5.71231      6.42872        -0.000957      0.014370      0.020152
      4.54096      3.42739     14.77852         0.002184     -0.014410      0.023190
     -5.14433      7.99724     14.77852         0.002753     -0.014095      0.023230
      4.54096      7.99724     14.77852         0.002467     -0.014341      0.022705
      3.26876      3.42739      8.32980         0.016732     -0.006186     -0.019758
     -6.41652      7.99724      8.32980         0.016557     -0.008810     -0.019034
      3.26876      7.99724      8.32980         0.016406     -0.010170     -0.019435
     -1.90805     10.28216     13.14575        -0.001304     -0.000481     -0.006411
     -1.90805      5.71231     13.14575        -0.000535      0.000135     -0.008362
      7.77723      5.71231     13.14575        -0.001572      0.000535     -0.006620
     -0.85152     10.28216      2.85634        -0.002758     -0.017043     -0.002124
     -0.85152      5.71231      2.85634        -0.005126     -0.013361      0.001748
     -0.85152      1.14246      2.85634        -0.002796     -0.010067     -0.002140
     -5.69416     10.28216      5.49347        -0.007177     -0.016290      0.001484
     -5.69416      5.71231      5.49347        -0.004385     -0.013622     -0.000066
      3.99112      5.71231      5.49347        -0.008103     -0.010636      0.001622
      5.69416      3.42739     11.20614         0.008757      0.013300     -0.003280
     -3.99112      7.99724     11.20614         0.004881      0.014511      0.000138
      5.69416      7.99724     11.20614         0.005143      0.012720      0.000255
      0.85152      3.42739     13.84328         0.005137      0.013254     -0.002893
      0.85152     12.56709     13.84328         0.004507      0.013586     -0.005244
      0.85152      7.99724     13.84328         0.004968      0.013696     -0.002856
     -1.57359     12.56709      7.28465         0.041530      0.000567      0.103256
     -1.57359      7.99724      7.30465         0.021340      0.001791      0.017356
     -1.57359      3.42739      7.30465         0.020973     -0.000761      0.017382
      1.57359      1.14246      9.39497        -0.032314     -0.010883     -0.003232
      1.57359     10.28216      9.39497        -0.032264      0.009725     -0.003780
      1.57359      5.71231      9.39497        -0.025500     -0.000469     -0.009482
     -3.26905     10.28216     15.65445        -0.024916     -0.000821      0.005523
     -3.26905      5.71231     15.65445        -0.025874     -0.000826      0.008098
      6.41623      5.71231     15.65445        -0.024679     -0.000066      0.005663
      3.26905      3.42739      1.04516         0.024855      0.000742     -0.013262
     -6.41623      7.99724      1.04516         0.025969     -0.000766     -0.013236
      3.26905      7.99724      1.04516         0.025692      0.001776     -0.011642
 -----------------------------------------------------------------------------------
    total drift:                               -0.000304      0.000063     -0.000068
```

## Frequencies at the wave vectors that the supercell holds, in THz

(−0.333, 0.333, 0.000): 0.49 0.60 0.87 0.93 0.94 0.98 1.05 1.07 1.13 1.17 1.19 1.32 1.34 1.38 1.40 1.43 1.54 1.54 1.64 1.65 1.67 1.72 1.75 1.80 1.91 1.91 1.99 2.03 2.08 2.12 2.15 2.20 2.25 2.30 2.33 2.35 2.40 2.44 2.46 2.46 2.49 2.52 2.54 2.56 2.91 2.91 3.12 3.13 3.14 3.22 3.27 3.29 3.39 3.44 3.47 3.60 4.05 4.07 4.26 4.30

Further known sources of error: a numerical error that none of the above covers.
